# A comparison of methods: V3Sn5ClO12

The nominal charges in V3Sn5ClO12 are V +5, Sn +2, Cl -1 and O -2.

VASP's OUTCAR for polymorph F1, relaxed in r2SCAN+D3(BJ)
  FREE ENERGIE OF THE ION-ELECTRON SYSTEM (eV)
  ---------------------------------------------------
  free  energy   TOTEN  =      -880.93746235 eV
  energy  without entropy=     -880.88659889  energy(sigma->0) =     -880.91203062
 Edisp (eV)   -7.11500
  in kB      -5.94895    -5.92256    -5.90902     0.00000     0.00000    -0.01026
  external pressure =       -5.93 kB  Pullay stress =        0.00 kB
 VOLUME and BASIS-vectors are now :
 -----------------------------------------------------------------------------
  energy-cutoff  :      600.00
  volume of cell :      821.27
      direct lattice vectors                 reciprocal lattice vectors
     7.123841356 -4.664705648  0.007704218     0.070157843 -0.107187899  0.026824078
     7.123841356  4.664705648  0.007704218     0.070157843  0.107187899  0.026824078
    -4.722686627  0.000000000 12.352093193    -0.000087517  0.000000000  0.080924477
  length of vectors
     8.515201336  8.515201336 13.224143648     0.130885063  0.130885063  0.080924524

VASP's OUTCAR for polymorph F1, relaxed in r2SCAN+D4
  FREE ENERGIE OF THE ION-ELECTRON SYSTEM (eV)
  ---------------------------------------------------
  free  energy   TOTEN  =      -879.83559742 eV
  energy  without entropy=     -879.77863104  energy(sigma->0) =     -879.80711423
  Edisp (eV):   -6.00304
  in kB      -6.79696    -4.59959    -8.16558     0.00000     0.00000     0.66874
  external pressure =       -6.52 kB  Pullay stress =        0.00 kB
 VOLUME and BASIS-vectors are now :
 -----------------------------------------------------------------------------
  energy-cutoff  :      600.00
  volume of cell :      824.08
      direct lattice vectors                 reciprocal lattice vectors
     7.130231246 -4.664475240 -0.006018284     0.070146595 -0.107193194  0.026825552
     7.130231246  4.664475240 -0.006018284     0.070146595  0.107193194  0.026825552
    -4.739330622 -0.000000000 12.392956850     0.000068129  0.000000000  0.080717048
  length of vectors
     8.520420360  8.520420360 13.268256639     0.130883673  0.130883673  0.080717076

VASP's OUTCAR for polymorph F1, relaxed in r2SCAN+rVV10
  FREE ENERGIE OF THE ION-ELECTRON SYSTEM (eV)
  ---------------------------------------------------
  free  energy   TOTEN  =      -858.48091806 eV
  energy  without entropy=     -858.42417060  energy(sigma->0) =     -858.45254433
  in kB      -5.81610    -4.89864    -7.69268    -0.92770    -0.26943    -0.53530
  external pressure =       -6.14 kB  Pullay stress =        0.00 kB
 VOLUME and BASIS-vectors are now :
 -----------------------------------------------------------------------------
  energy-cutoff  :      600.00
  volume of cell :      821.21
      direct lattice vectors                 reciprocal lattice vectors
     8.506058141 -0.001342148 -0.000466678     0.117553724 -0.051175931 -0.026790586
     3.396179102  7.801721387 -0.001002413     0.000018751  0.128165232 -0.026822061
     3.946933704  2.588876929 12.373322959     0.000004435  0.000008453  0.080815850
  length of vectors
     8.506058260  8.508871259 13.243099730     0.130979347  0.130941781  0.080815850

VASP's OUTCAR for polymorph F2, relaxed in r2SCAN+D3(BJ)
  FREE ENERGIE OF THE ION-ELECTRON SYSTEM (eV)
  ---------------------------------------------------
  free  energy   TOTEN  =      -586.92687562 eV
  energy  without entropy=     -586.91130760  energy(sigma->0) =     -586.91909161
 Edisp (eV)   -4.67014
  in kB      -9.67559    -4.60053    -4.28967    -0.03672     0.96315    -0.01929
  external pressure =       -6.19 kB  Pullay stress =        0.00 kB
 VOLUME and BASIS-vectors are now :
 -----------------------------------------------------------------------------
  energy-cutoff  :      600.00
  volume of cell :      557.55
      direct lattice vectors                 reciprocal lattice vectors
     6.232264379 -0.000101672 -0.000418411     0.160457648  0.034239706  0.026303812
    -1.531762655  7.175962818  0.003048197     0.000004012  0.139343978  0.025898386
    -1.549169260 -2.316896962 12.466099248     0.000005385 -0.000032923  0.080212105
  length of vectors
     6.232264394  7.337625535 12.773862666     0.166165294  0.141730274  0.080212112

VASP's OUTCAR for polymorph F2, relaxed in r2SCAN+D4
  FREE ENERGIE OF THE ION-ELECTRON SYSTEM (eV)
  ---------------------------------------------------
  free  energy   TOTEN  =      -586.21498295 eV
  energy  without entropy=     -586.19975031  energy(sigma->0) =     -586.20736663
  Edisp (eV):   -3.94035
  in kB      -9.47994    -4.31641    -3.81627    -0.04687     1.15184    -0.04551
  external pressure =       -5.87 kB  Pullay stress =        0.00 kB
 VOLUME and BASIS-vectors are now :
 -----------------------------------------------------------------------------
  energy-cutoff  :      600.00
  volume of cell :      559.59
      direct lattice vectors                 reciprocal lattice vectors
     6.237482920 -0.000186876 -0.000361243     0.160323624  0.034147209  0.026255959
    -1.533143117  7.191310975  0.008983230     0.000005657  0.139025724  0.025765384
    -1.550319759 -2.311486809 12.472738420     0.000004639 -0.000099141  0.080157059
  length of vectors
     6.237482934  7.352928807 12.779501803     0.166009252  0.141393094  0.080157120

VASP's OUTCAR for polymorph F2, relaxed in r2SCAN+rVV10
  FREE ENERGIE OF THE ION-ELECTRON SYSTEM (eV)
  ---------------------------------------------------
  free  energy   TOTEN  =      -571.92614986 eV
  energy  without entropy=     -571.91095917  energy(sigma->0) =     -571.91855451
  in kB      -9.27470    -4.39240    -4.03027    -0.04289     1.00137    -0.04141
  external pressure =       -5.90 kB  Pullay stress =        0.00 kB
 VOLUME and BASIS-vectors are now :
 -----------------------------------------------------------------------------
  energy-cutoff  :      600.00
  volume of cell :      557.13
      direct lattice vectors                 reciprocal lattice vectors
     6.234680500  0.001124776  0.000655117     0.160384186  0.034316995  0.026323559
    -1.533532637  7.167021814  0.000141709    -0.000027898  0.139521487  0.025959723
    -1.549861652 -2.320056651 12.467564452    -0.000008427 -0.000003389  0.080206449
  length of vectors
     6.234680636  7.329251261 12.775949960     0.166113434  0.141916008  0.080206450

VASP's OUTCAR for polymorph F3, relaxed in r2SCAN+D3(BJ)
  FREE ENERGIE OF THE ION-ELECTRON SYSTEM (eV)
  ---------------------------------------------------
  free  energy   TOTEN  =      -879.72433443 eV
  energy  without entropy=     -879.68673143  energy(sigma->0) =     -879.70553293
 Edisp (eV)   -6.62586
  in kB      -6.29151    -5.04625    -5.73182     0.05891    -0.10612    -0.21754
  external pressure =       -5.69 kB  Pullay stress =        0.00 kB
 VOLUME and BASIS-vectors are now :
 -----------------------------------------------------------------------------
  energy-cutoff  :      600.00
  volume of cell :      884.63
      direct lattice vectors                 reciprocal lattice vectors
     9.505269051 -0.000000000 -0.000000000     0.105204807  0.016806415  0.044093059
    -1.575083810  9.859710525  0.000000000     0.000000000  0.101422856  0.052561499
    -3.174640924 -4.891747013  9.439132401     0.000000000 -0.000000000  0.105941940
  length of vectors
     9.505269051  9.984727370 11.095258190     0.115302667  0.114233563  0.105941940

VASP's OUTCAR for polymorph F3, relaxed in r2SCAN+D4
  FREE ENERGIE OF THE ION-ELECTRON SYSTEM (eV)
  ---------------------------------------------------
  free  energy   TOTEN  =      -878.74559837 eV
  energy  without entropy=     -878.70859190  energy(sigma->0) =     -878.72709514
  Edisp (eV):   -5.61826
  in kB      -5.40298    -4.43747    -4.94260     0.16502     0.01345    -0.11842
  external pressure =       -4.93 kB  Pullay stress =        0.00 kB
 VOLUME and BASIS-vectors are now :
 -----------------------------------------------------------------------------
  energy-cutoff  :      600.00
  volume of cell :      888.79
      direct lattice vectors                 reciprocal lattice vectors
     9.512968337 -0.000406844  0.000030034     0.105120239  0.016775270  0.044076087
    -1.578626545  9.892183936  0.000034964     0.000004157  0.101090389  0.052534867
    -3.176872859 -4.908156523  9.444787705    -0.000000334 -0.000000428  0.105878170
  length of vectors
     9.512968346 10.017353183 11.107949245     0.115214477  0.113926200  0.105878170

VASP's OUTCAR for polymorph F3, relaxed in r2SCAN+rVV10
  FREE ENERGIE OF THE ION-ELECTRON SYSTEM (eV)
  ---------------------------------------------------
  free  energy   TOTEN  =      -857.14005268 eV
  energy  without entropy=     -857.10258233  energy(sigma->0) =     -857.12131750
  in kB      -6.46713    -5.58702    -5.61342     0.16246    -0.22687    -0.05416
  external pressure =       -5.89 kB  Pullay stress =        0.00 kB
 VOLUME and BASIS-vectors are now :
 -----------------------------------------------------------------------------
  energy-cutoff  :      600.00
  volume of cell :      883.96
      direct lattice vectors                 reciprocal lattice vectors
     9.511045677  0.003327920 -0.002048764     0.105144549  0.016769273  0.044133302
    -1.581326976  9.847924836  0.025499309    -0.000024099  0.101403552  0.052838090
    -3.172720863 -4.911895678  9.425155371     0.000022921 -0.000270697  0.105965689
  length of vectors
     9.511046480  9.974109925 11.091728025     0.115257681  0.114343975  0.105966037

VASP's OUTCAR for polymorph S420, relaxed in r2SCAN+D3(BJ)
  FREE ENERGIE OF THE ION-ELECTRON SYSTEM (eV)
  ---------------------------------------------------
  free  energy   TOTEN  =      -586.22421126 eV
  energy  without entropy=     -586.22421126  energy(sigma->0) =     -586.22421126
 Edisp (eV)   -4.42047
  in kB      -5.45980    -4.56935    -4.45375     0.00325     0.13840    -0.06337
  external pressure =       -4.83 kB  Pullay stress =        0.00 kB
 VOLUME and BASIS-vectors are now :
 -----------------------------------------------------------------------------
  energy-cutoff  :      600.00
  volume of cell :      591.43
      direct lattice vectors                 reciprocal lattice vectors
     6.282565561  0.000617265  0.002168652     0.159152924  0.027778772  0.043423974
    -1.538210998  8.808005451  0.003113598    -0.000017693  0.113523295  0.018944134
    -2.604287691 -1.783618850 10.685957649    -0.000032294 -0.000038715  0.093566424
  length of vectors
     6.282565965  8.941312140 11.142410038     0.167293021  0.115093088  0.093566438

VASP's OUTCAR for polymorph S420, relaxed in r2SCAN+D4
  FREE ENERGIE OF THE ION-ELECTRON SYSTEM (eV)
  ---------------------------------------------------
  free  energy   TOTEN  =      -585.57792274 eV
  energy  without entropy=     -585.57792274  energy(sigma->0) =     -585.57792274
  Edisp (eV):   -3.76408
  in kB      -5.01522    -4.34882    -4.04469     0.04842     0.13445    -0.09101
  external pressure =       -4.47 kB  Pullay stress =        0.00 kB
 VOLUME and BASIS-vectors are now :
 -----------------------------------------------------------------------------
  energy-cutoff  :      600.00
  volume of cell :      593.68
      direct lattice vectors                 reciprocal lattice vectors
     6.287226702  0.000924047  0.009309114     0.158984651  0.027787637  0.043159882
    -1.538922907  8.813436731 -0.005548270    -0.000044789  0.113467249  0.018987045
    -2.594158319 -1.793257415 10.710449686    -0.000138207  0.000034627  0.093339084
  length of vectors
     6.287233662  8.946786099 11.165086745     0.167065997  0.115044889  0.093339193

VASP's OUTCAR for polymorph S420, relaxed in r2SCAN+rVV10
  FREE ENERGIE OF THE ION-ELECTRON SYSTEM (eV)
  ---------------------------------------------------
  free  energy   TOTEN  =      -571.16771989 eV
  energy  without entropy=     -571.16771989  energy(sigma->0) =     -571.16771989
  in kB      -7.73769    -6.76726    -6.58988     0.02533     0.12863    -0.03927
  external pressure =       -7.03 kB  Pullay stress =        0.00 kB
 VOLUME and BASIS-vectors are now :
 -----------------------------------------------------------------------------
  energy-cutoff  :      600.00
  volume of cell :      592.83
      direct lattice vectors                 reciprocal lattice vectors
     6.287503433  0.001820063  0.001421977     0.159027719  0.028028676  0.043359237
    -1.542827786  8.811473388 -0.037398032    -0.000037055  0.113560395  0.018492055
    -2.611769197 -1.744321391 10.706708732    -0.000021250  0.000392939  0.093458217
  length of vectors
     6.287503857  8.945601124 11.157849583     0.167198820  0.115056163  0.093459046

VASP's OUTCAR for V2O3, relaxed in r2SCAN+D3(BJ)
  FREE ENERGIE OF THE ION-ELECTRON SYSTEM (eV)
  ---------------------------------------------------
  free  energy   TOTEN  =      -128.45506522 eV
  energy  without entropy=     -128.43252107  energy(sigma->0) =     -128.44379315
 Edisp (eV)   -1.34219
  in kB     -16.18361   -16.18361   -15.85146    -0.00000    -0.00000     0.00000
  external pressure =      -16.07 kB  Pullay stress =        0.00 kB
 VOLUME and BASIS-vectors are now :
 -----------------------------------------------------------------------------
  energy-cutoff  :      600.00
  volume of cell :       99.22
      direct lattice vectors                 reciprocal lattice vectors
    -4.959320911  0.000000000 -0.000000000    -0.201640510 -0.116417203  0.143117667
     2.479660456 -4.294897895 -0.000000000    -0.000000000 -0.232834406  0.071558833
     2.479660456  1.431632632  4.658171716    -0.000000000 -0.000000000  0.214676500
  length of vectors
     4.959320911  4.959320911  5.467801359     0.273302995  0.243582691  0.214676500

VASP's OUTCAR for V2O3, relaxed in r2SCAN+D4
  FREE ENERGIE OF THE ION-ELECTRON SYSTEM (eV)
  ---------------------------------------------------
  free  energy   TOTEN  =      -128.04738452 eV
  energy  without entropy=     -128.02514139  energy(sigma->0) =     -128.03626296
  Edisp (eV):   -0.93180
  in kB     -17.03991   -17.03991   -16.64290     0.00000    -0.00000     0.00000
  external pressure =      -16.91 kB  Pullay stress =        0.00 kB
 VOLUME and BASIS-vectors are now :
 -----------------------------------------------------------------------------
  energy-cutoff  :      600.00
  volume of cell :       99.45
      direct lattice vectors                 reciprocal lattice vectors
    -4.964359139 -0.000000000 -0.000000000    -0.201435870 -0.116299054  0.143072190
     2.482179569 -4.299261128 -0.000000000    -0.000000000 -0.232598107  0.071536095
     2.482179569  1.433087043  4.659652342    -0.000000000 -0.000000000  0.214608285
  length of vectors
     4.964359139  4.964359139  5.470586242     0.273077885  0.243350143  0.214608285

VASP's OUTCAR for V2O3, relaxed in r2SCAN+rVV10
  FREE ENERGIE OF THE ION-ELECTRON SYSTEM (eV)
  ---------------------------------------------------
  free  energy   TOTEN  =      -124.90057269 eV
  energy  without entropy=     -124.87767283  energy(sigma->0) =     -124.88912276
  in kB     -15.39148   -15.39148   -14.41910    -0.00000    -0.00000     0.00000
  external pressure =      -15.07 kB  Pullay stress =        0.00 kB
 VOLUME and BASIS-vectors are now :
 -----------------------------------------------------------------------------
  energy-cutoff  :      600.00
  volume of cell :       99.44
      direct lattice vectors                 reciprocal lattice vectors
    -4.963918583  0.000000000  0.000000000    -0.201453747 -0.116309375  0.143065332
     2.481959291 -4.298879595 -0.000000000    -0.000000000 -0.232618751  0.071532666
     2.481959291  1.432959865  4.659875726     0.000000000 -0.000000000  0.214597998
  length of vectors
     4.963918583  4.963918583  5.470643260     0.273091875  0.243368867  0.214597998

VASP's OUTCAR for SnO2, relaxed in r2SCAN+D3(BJ)
  FREE ENERGIE OF THE ION-ELECTRON SYSTEM (eV)
  ---------------------------------------------------
  free  energy   TOTEN  =       -85.40254943 eV
  energy  without entropy=      -85.40254943  energy(sigma->0) =      -85.40254943
 Edisp (eV)   -0.62669
  in kB      -2.44510    -2.44510    -2.61233     0.00000     0.00000     0.00000
  external pressure =       -2.50 kB  Pullay stress =        0.00 kB
 VOLUME and BASIS-vectors are now :
 -----------------------------------------------------------------------------
  energy-cutoff  :      600.00
  volume of cell :       72.13
      direct lattice vectors                 reciprocal lattice vectors
     0.000000000  0.000000000  3.198048244     0.000000000  0.000000000  0.312690717
     4.749242660  0.000000000  0.000000000     0.210559887  0.000000000  0.000000000
     0.000000000  4.749242660  0.000000000     0.000000000  0.210559887  0.000000000
  length of vectors
     3.198048244  4.749242660  4.749242660     0.312690717  0.210559887  0.210559887

VASP's OUTCAR for SnO2, relaxed in r2SCAN+D4
  FREE ENERGIE OF THE ION-ELECTRON SYSTEM (eV)
  ---------------------------------------------------
  free  energy   TOTEN  =       -85.37565829 eV
  energy  without entropy=      -85.37565829  energy(sigma->0) =      -85.37565829
  Edisp (eV):   -0.59931
  in kB      -2.47896    -2.47896    -2.66466     0.00000     0.00000     0.00000
  external pressure =       -2.54 kB  Pullay stress =        0.00 kB
 VOLUME and BASIS-vectors are now :
 -----------------------------------------------------------------------------
  energy-cutoff  :      600.00
  volume of cell :       72.18
      direct lattice vectors                 reciprocal lattice vectors
     0.000000000  0.000000000  3.198610450     0.000000000  0.000000000  0.312635757
     4.750431675  0.000000000  0.000000000     0.210507185  0.000000000  0.000000000
     0.000000000  4.750431675  0.000000000     0.000000000  0.210507185  0.000000000
  length of vectors
     3.198610450  4.750431675  4.750431675     0.312635757  0.210507185  0.210507185

VASP's OUTCAR for SnO2, relaxed in r2SCAN+rVV10
  FREE ENERGIE OF THE ION-ELECTRON SYSTEM (eV)
  ---------------------------------------------------
  free  energy   TOTEN  =       -83.34047003 eV
  energy  without entropy=      -83.34047003  energy(sigma->0) =      -83.34047003
  in kB      -1.64653    -1.64653    -1.66771     0.00000     0.00000     0.00000
  external pressure =       -1.65 kB  Pullay stress =        0.00 kB
 VOLUME and BASIS-vectors are now :
 -----------------------------------------------------------------------------
  energy-cutoff  :      600.00
  volume of cell :       72.13
      direct lattice vectors                 reciprocal lattice vectors
     0.000000000  0.000000000  3.200589979     0.000000000  0.000000000  0.312442395
     4.747255433  0.000000000  0.000000000     0.210648029  0.000000000  0.000000000
     0.000000000  4.747255433  0.000000000     0.000000000  0.210648029  0.000000000
  length of vectors
     3.200589979  4.747255433  4.747255433     0.312442395  0.210648029  0.210648029

VASP's OUTCAR for Sn, relaxed in r2SCAN+D3(BJ)
  FREE ENERGIE OF THE ION-ELECTRON SYSTEM (eV)
  ---------------------------------------------------
  free  energy   TOTEN  =       -49.79080746 eV
  energy  without entropy=      -49.79033587  energy(sigma->0) =      -49.79057166
 Edisp (eV)   -0.28552
  in kB      -1.51409    -1.51409    -1.51409     0.00000    -0.00000     0.00000
  external pressure =       -1.51 kB  Pullay stress =        0.00 kB
 VOLUME and BASIS-vectors are now :
 -----------------------------------------------------------------------------
  energy-cutoff  :      600.00
  volume of cell :       70.05
      direct lattice vectors                 reciprocal lattice vectors
    -0.000000000  3.271797600  3.271797600    -0.152821189  0.152821189  0.152821189
     3.271797600  0.000000000  3.271797600     0.152821189 -0.152821189  0.152821189
     3.271797600  3.271797600  0.000000000     0.152821189  0.152821189 -0.152821189
  length of vectors
     4.627020540  4.627020540  4.627020540     0.264694064  0.264694064  0.264694064

VASP's OUTCAR for Sn, relaxed in r2SCAN+D4
  FREE ENERGIE OF THE ION-ELECTRON SYSTEM (eV)
  ---------------------------------------------------
  free  energy   TOTEN  =       -49.72613895 eV
  energy  without entropy=      -49.72564741  energy(sigma->0) =      -49.72589318
  Edisp (eV):   -0.22001
  in kB      -1.52241    -1.52241    -1.52241    -0.00000     0.00000     0.00000
  external pressure =       -1.52 kB  Pullay stress =        0.00 kB
 VOLUME and BASIS-vectors are now :
 -----------------------------------------------------------------------------
  energy-cutoff  :      600.00
  volume of cell :       70.32
      direct lattice vectors                 reciprocal lattice vectors
     0.000000000  3.276032731  3.276032731    -0.152623628  0.152623628  0.152623628
     3.276032731  0.000000000  3.276032731     0.152623628 -0.152623628  0.152623628
     3.276032731  3.276032731  0.000000000     0.152623628  0.152623628 -0.152623628
  length of vectors
     4.633009919  4.633009919  4.633009919     0.264351878  0.264351878  0.264351878

VASP's OUTCAR for Sn, relaxed in r2SCAN+rVV10
  FREE ENERGIE OF THE ION-ELECTRON SYSTEM (eV)
  ---------------------------------------------------
  free  energy   TOTEN  =       -48.61024905 eV
  energy  without entropy=      -48.60972908  energy(sigma->0) =      -48.60998906
  in kB      -1.47569    -1.47569    -1.47569     0.00000     0.00000     0.00000
  external pressure =       -1.48 kB  Pullay stress =        0.00 kB
 VOLUME and BASIS-vectors are now :
 -----------------------------------------------------------------------------
  energy-cutoff  :      600.00
  volume of cell :       69.96
      direct lattice vectors                 reciprocal lattice vectors
    -0.000000000  3.270469512  3.270469512    -0.152883248  0.152883248  0.152883248
     3.270469512 -0.000000000  3.270469512     0.152883248 -0.152883248  0.152883248
     3.270469512  3.270469512 -0.000000000     0.152883248  0.152883248 -0.152883248
  length of vectors
     4.625142340  4.625142340  4.625142340     0.264801552  0.264801552  0.264801552

VASP's OUTCAR for SnO, relaxed in r2SCAN+D3(BJ)
  FREE ENERGIE OF THE ION-ELECTRON SYSTEM (eV)
  ---------------------------------------------------
  free  energy   TOTEN  =       -67.44999661 eV
  energy  without entropy=      -67.44999418  energy(sigma->0) =      -67.44999540
 Edisp (eV)   -0.44657
  in kB      -2.03994    -2.03994    -2.95181     0.00000     0.00000     0.00000
  external pressure =       -2.34 kB  Pullay stress =        0.00 kB
 VOLUME and BASIS-vectors are now :
 -----------------------------------------------------------------------------
  energy-cutoff  :      600.00
  volume of cell :       69.40
      direct lattice vectors                 reciprocal lattice vectors
     3.799455835  0.000000000  0.000000000     0.263195585  0.000000000  0.000000000
     0.000000000  3.799455835  0.000000000     0.000000000  0.263195585  0.000000000
     0.000000000  0.000000000  4.807625352     0.000000000  0.000000000  0.208002897
  length of vectors
     3.799455835  3.799455835  4.807625352     0.263195585  0.263195585  0.208002897

VASP's OUTCAR for SnO, relaxed in r2SCAN+D4
  FREE ENERGIE OF THE ION-ELECTRON SYSTEM (eV)
  ---------------------------------------------------
  free  energy   TOTEN  =       -67.39584518 eV
  energy  without entropy=      -67.39584516  energy(sigma->0) =      -67.39584517
  Edisp (eV):   -0.38960
  in kB      -1.92488    -1.92488    -2.55207     0.00000     0.00000     0.00000
  external pressure =       -2.13 kB  Pullay stress =        0.00 kB
 VOLUME and BASIS-vectors are now :
 -----------------------------------------------------------------------------
  energy-cutoff  :      600.00
  volume of cell :       69.90
      direct lattice vectors                 reciprocal lattice vectors
     3.803113634  0.000000000  0.000000000     0.262942446  0.000000000  0.000000000
     0.000000000  3.803113634  0.000000000     0.000000000  0.262942446  0.000000000
     0.000000000  0.000000000  4.832842162     0.000000000  0.000000000  0.206917579
  length of vectors
     3.803113634  3.803113634  4.832842162     0.262942446  0.262942446  0.206917579

VASP's OUTCAR for SnO, relaxed in r2SCAN+rVV10
  FREE ENERGIE OF THE ION-ELECTRON SYSTEM (eV)
  ---------------------------------------------------
  free  energy   TOTEN  =       -65.84755182 eV
  energy  without entropy=      -65.84750961  energy(sigma->0) =      -65.84753072
  in kB      -3.19943    -3.19943    -1.57325     0.00000     0.00000     0.00000
  external pressure =       -2.66 kB  Pullay stress =        0.00 kB
 VOLUME and BASIS-vectors are now :
 -----------------------------------------------------------------------------
  energy-cutoff  :      600.00
  volume of cell :       69.13
      direct lattice vectors                 reciprocal lattice vectors
     3.802566904  0.000000000  0.000000000     0.262980251  0.000000000  0.000000000
     0.000000000  3.802566904  0.000000000     0.000000000  0.262980251  0.000000000
     0.000000000  0.000000000  4.780773810     0.000000000  0.000000000  0.209171159
  length of vectors
     3.802566904  3.802566904  4.780773810     0.262980251  0.262980251  0.209171159

VASP's OUTCAR for SnCl2 gas, relaxed in r2SCAN+D3(BJ)
  FREE ENERGIE OF THE ION-ELECTRON SYSTEM (eV)
  ---------------------------------------------------
  free  energy   TOTEN  =       -39.24193743 eV
  energy  without entropy=      -39.24193743  energy(sigma->0) =      -39.24193743
 Edisp (eV)   -0.02495
  in kB      -0.02049    -0.02363    -0.03419     0.00057     0.00083     0.00061
  external pressure =       -0.03 kB  Pullay stress =        0.00 kB
 VOLUME and BASIS-vectors are now :
 -----------------------------------------------------------------------------
  energy-cutoff  :      600.00
  volume of cell :     2432.58
      direct lattice vectors                 reciprocal lattice vectors
    13.217820000  0.000000000  0.000000000     0.075655441 -0.000000000 -0.000000000
     0.000000000 13.280520000  0.000000000     0.000000000  0.075298256 -0.000000000
     0.000000000  0.000000000 13.857720000     0.000000000 -0.000000000  0.072161943
  length of vectors
    13.217820000 13.280520000 13.857720000     0.075655441  0.075298256  0.072161943

VASP's OUTCAR for SnCl2 gas, relaxed in r2SCAN+D4
  FREE ENERGIE OF THE ION-ELECTRON SYSTEM (eV)
  ---------------------------------------------------
  free  energy   TOTEN  =       -39.23829834 eV
  energy  without entropy=      -39.23829834  energy(sigma->0) =      -39.23829834
  Edisp (eV):   -0.02131
  in kB      -0.02041    -0.02351    -0.03425     0.00068     0.00087     0.00059
  external pressure =       -0.03 kB  Pullay stress =        0.00 kB
 VOLUME and BASIS-vectors are now :
 -----------------------------------------------------------------------------
  energy-cutoff  :      600.00
  volume of cell :     2432.58
      direct lattice vectors                 reciprocal lattice vectors
    13.217820000  0.000000000  0.000000000     0.075655441 -0.000000000 -0.000000000
     0.000000000 13.280520000  0.000000000     0.000000000  0.075298256 -0.000000000
     0.000000000  0.000000000 13.857720000     0.000000000 -0.000000000  0.072161943
  length of vectors
    13.217820000 13.280520000 13.857720000     0.075655441  0.075298256  0.072161943

VASP's OUTCAR for SnCl2 gas, relaxed in r2SCAN+rVV10
  FREE ENERGIE OF THE ION-ELECTRON SYSTEM (eV)
  ---------------------------------------------------
  free  energy   TOTEN  =       -37.98238410 eV
  energy  without entropy=      -37.98238410  energy(sigma->0) =      -37.98238410
  in kB      -0.01243    -0.01364    -0.02170     0.00839     0.00096     0.00057
  external pressure =       -0.02 kB  Pullay stress =        0.00 kB
 VOLUME and BASIS-vectors are now :
 -----------------------------------------------------------------------------
  energy-cutoff  :      600.00
  volume of cell :     2432.58
      direct lattice vectors                 reciprocal lattice vectors
    13.217820000  0.000000000  0.000000000     0.075655441 -0.000000000 -0.000000000
     0.000000000 13.280520000  0.000000000     0.000000000  0.075298256 -0.000000000
     0.000000000  0.000000000 13.857720000     0.000000000 -0.000000000  0.072161943
  length of vectors
    13.217820000 13.280520000 13.857720000     0.075655441  0.075298256  0.072161943
